# A search for the first reaction for F1-1: Mg2SbP3O12

Its self-consistent runs, the preliminary ones and those for corrections included. Energies and band edges depend on the cutoff and k-points, and different programs and functionals share no zero
| Program | Functional | Cutoff (eV) | Cell | Å³/atom | k-points | Energy (eV) | Pressure (GPa) | Largest force (eV/Å) |
| --- | --- | --- | --- | --- | --- | --- | --- | --- |
| VASP | r2scan+rvv10 (spin) | 500 | Mg8P8O28 | 10.971 | 6 | −388.60160 |  | 0.1487 |
| VASP | r2scan+rvv10 | 600 | Mg8P8O28 | 10.720 | 4 | −388.78906 | 0.082 | 0.0201 |
| VASP | r2scan+rvv10 | 600 | Mg8P8O28 | 10.720 | 20 | −388.79124 | 0.060 | 0.0216 |
| VASP | r2scan+rvv10 (spin) | 500 | Sb2P2O10 | 12.502 | 12 | −153.68007 |  | 0.0448 |
| VASP | r2scan+rvv10 | 600 | Sb2P2O10 | 12.291 | 10 | −153.72319 | 0.168 | 0.0163 |
| VASP | r2scan+rvv10 | 600 | Sb2P2O10 | 12.291 | 44 | −153.72470 | 0.151 | 0.0181 |
| VASP | r2scan+rvv10 (spin) | 500 | Si3O6 | 12.652 | 13 | −88.07432 |  | 0.0494 |
| VASP | r2scan+rvv10 | 600 | Si3O6 | 12.206 | 7 | −88.09408 | −0.076 | 0.0245 |
| VASP | r2scan+rvv10 | 600 | Si3O6 | 12.206 | 27 | −88.09413 | −0.072 | 0.0242 |
| VASP | r2scan+rvv10 (spin) | 500 | Mg2P4O12 | 11.293 | 11 | −160.15947 |  | 0.0497 |
| VASP | r2scan+rvv10 | 600 | Mg2P4O12 | 11.086 | 8 | −160.23072 | −0.024 | 0.0240 |
| VASP | r2scan+rvv10 | 600 | Mg2P4O12 | 11.086 | 34 | −160.23090 | −0.029 | 0.0241 |
| VASP | r2scan+rvv10 (spin) | 500 | Sb2P2O8 | 13.894 | 15 | −139.23306 |  | 0.0641 |
| VASP | r2scan+rvv10 | 600 | Sb2P2O8 | 13.441 | 11 | −139.27709 | 0.027 | 0.0063 |
| VASP | r2scan+rvv10 | 600 | Sb2P2O8 | 13.441 | 44 | −139.27680 | −0.020 | 0.0030 |
| VASP | r2scan+rvv10 (spin) | 500 | Mg2P2O7 | 10.669 | 17 | −97.13183 |  | 0.0728 |
| VASP | r2scan+rvv10 | 600 | Mg2P2O7 | 10.519 | 10 | −97.16400 | 0.011 | 0.0073 |
| VASP | r2scan+rvv10 | 600 | Mg2P2O7 | 10.519 | 63 | −97.16428 | 0.013 | 0.0072 |
| VASP | r2scan+rvv10 (spin) | 500 | Si5P6O25 | 12.047 | 4 | −335.59740 |  | 0.0633 |
| VASP | r2scan+rvv10 | 600 | Si5P6O25 | 11.835 | 4 | −335.70779 | 0.096 | 0.0148 |
| VASP | r2scan+rvv10 | 600 | Si5P6O25 | 11.835 | 14 | −335.70880 | 0.093 | 0.0153 |
